# A search under pressure: Sn5PbCO4

DFT here is VASP in r²SCAN+rVV10.

P1 at 5 GPa, as DFT relaxed it:
P1; a 5.721, b 7.270, c 9.024, α 97.6, β 90.2, γ 90.4
Sn 0.006 0.110 0.644
Sn 0.893 0.300 0.305
Sn 0.479 0.357 0.640
Sn 0.428 0.033 0.315
Sn 0.083 0.443 0.961
Sn 0.999 0.606 0.640
Sn 0.913 0.806 0.307
Sn 0.489 0.851 0.610
Sn 0.404 0.538 0.320
Sn 0.644 0.187 0.968
Pb 0.125 0.908 0.947
Pb 0.602 0.692 0.982
C 0.324 0.148 0.111
C 0.226 0.323 0.157
O 0.638 0.098 0.731
O 0.435 0.394 0.876
O 0.832 0.335 0.563
O 0.076 0.080 0.393
O 0.645 0.635 0.715
O 0.269 0.774 0.234
O 0.856 0.852 0.544
O 0.041 0.562 0.401
Sn has 2 to 4 C/O at 2.12–2.35 Å; Pb has 1 or 2 C/O at 2.40–2.44 Å; C–C contacts of 1.41 Å.

VASP's OSZICAR for P1 at 5 GPa, and the stress from its OUTCAR, to which the script adds a correction for the finite basis (the Pulay stress):
       N       E                     dE             d eps       ncg     rms          rms(c)
DAV:   1    -0.437199154658E+03   -0.43720E+03   -0.70715E+00 33456   0.521E+01    0.597E+00
DAV:   2    -0.436413765260E+03    0.78539E+00   -0.22824E+00 33288   0.418E+01    0.146E+00
DAV:   3    -0.436513449139E+03   -0.99684E-01   -0.11796E+00 35216   0.110E+01    0.136E+00
DAV:   4    -0.436519040137E+03   -0.55910E-02   -0.14517E-01 34712   0.590E+00    0.127E+00
DAV:   5    -0.436526157693E+03   -0.71176E-02   -0.22516E-02 34584   0.188E+00    0.932E-01
DAV:   6    -0.436527114584E+03   -0.95689E-03   -0.24188E-02 35216   0.323E+00    0.317E-01
DAV:   7    -0.436527847043E+03   -0.73246E-03   -0.95594E-03 35208   0.104E+00    0.277E-01
DAV:   8    -0.436527925971E+03   -0.78929E-04   -0.12623E-03 34784   0.411E-01    0.270E-01
DAV:   9    -0.436527893689E+03    0.32283E-04   -0.13033E-04 25608   0.159E-01    0.232E-01
DAV:  10    -0.436527585222E+03    0.30847E-03   -0.52583E-04 30480   0.574E-01    0.442E-02
DAV:  11    -0.436527393843E+03    0.19138E-03   -0.40393E-04 34208   0.324E-01    0.102E-01
DAV:  12    -0.436527367792E+03    0.26051E-04   -0.70243E-05 20832   0.251E-01    0.480E-02
DAV:  13    -0.436527351031E+03    0.16761E-04   -0.64309E-06 13440   0.132E-01    0.479E-02
DAV:  14    -0.436527349408E+03    0.16230E-05   -0.64990E-06 13120   0.132E-01
   1 F= -.43652735E+03 E0= -.43651820E+03  d E =-.182941E-01
  in kB      48.94260    47.19797    47.47839    -0.21199     0.51438     0.18563
  external pressure =       47.87 kB  Pullay stress =        0.00 kB

S115 at 5 GPa, as DFT relaxed it:
P1; a 7.195, b 8.617, c 13.205, α 100.1, β 91.7, γ 92.3
Sn 0.715 0.782 0.666
Sn 0.998 0.912 0.346
Sn 0.845 0.489 0.846
Sn 0.369 0.589 0.905
Sn 0.999 0.121 0.167
Sn 0.504 0.101 0.116
Sn 0.755 0.250 0.612
Sn 0.247 0.707 0.451
Sn 0.959 0.536 0.559
Sn 0.687 0.743 0.430
Sn 0.028 0.071 0.843
Sn 0.545 0.182 0.830
Sn 0.717 0.727 0.116
Sn 0.232 0.661 0.164
Sn 0.494 0.485 0.559
Sn 0.445 0.962 0.334
Sn 0.448 0.003 0.575
Sn 0.009 0.980 0.577
Sn 0.198 0.236 0.431
Sn 0.749 0.211 0.391
Pb 0.259 0.747 0.706
Pb 0.946 0.489 0.310
Pb 0.201 0.318 0.671
Pb 0.457 0.438 0.312
C 0.708 0.352 0.050
C 0.639 0.887 0.933
C 0.094 0.822 0.008
C 0.150 0.326 0.015
O 0.695 0.750 0.945
O 0.579 0.256 0.998
O 0.479 0.931 0.967
O 0.154 0.919 0.090
O 0.733 0.977 0.884
O 0.791 0.462 0.015
O 0.755 0.990 0.115
O 0.558 0.434 0.839
O 0.059 0.188 0.006
O 0.071 0.674 0.020
O 0.179 0.403 0.105
O 0.742 0.327 0.141
O 0.205 0.367 0.933
O 0.065 0.858 0.922
O 0.447 0.635 0.062
O 0.830 0.239 0.833
Sn has 0 to 4 C/O at 2.04–3.54 Å; Pb has 2 or 3 C/O at 2.76–3.98 Å; C–O contacts of 1.24–1.32 Å.

VASP's OSZICAR for S115 at 5 GPa, and the stress from its OUTCAR, to which the script adds a correction for the finite basis (the Pulay stress):
       N       E                     dE             d eps       ncg     rms          rms(c)
DAV:   1    -0.873995985924E+03   -0.87400E+03   -0.10265E+01 30810   0.258E+01    0.268E+00
DAV:   2    -0.874150106935E+03   -0.15412E+00   -0.13820E+00 35205   0.141E+01    0.203E+00
DAV:   3    -0.874212141892E+03   -0.62035E-01   -0.27501E-01 35115   0.561E+00    0.118E+00
DAV:   4    -0.874240440740E+03   -0.28299E-01   -0.11913E-01 35040   0.305E+00    0.266E-01
DAV:   5    -0.874241073134E+03   -0.63239E-03   -0.18624E-02 34395   0.162E+00    0.149E-01
DAV:   6    -0.874240606899E+03    0.46624E-03   -0.53033E-03 34170   0.690E-01    0.812E-02
DAV:   7    -0.874240222545E+03    0.38435E-03   -0.12923E-03 34635   0.404E-01    0.457E-02
DAV:   8    -0.874239727502E+03    0.49504E-03   -0.43307E-04 28950   0.177E-01    0.119E-02
DAV:   9    -0.874239727239E+03    0.26337E-06   -0.99847E-05 22890   0.923E-02
   1 F= -.87423973E+03 E0= -.87422735E+03  d E =-.247572E-01
  in kB      47.15519    46.99346    46.85661    -0.23124    -0.11796    -0.01239
  external pressure =       47.00 kB  Pullay stress =        0.00 kB

S142 at 5 GPa, as DFT relaxed it:
P1; a 7.138, b 8.675, c 13.180, α 81.0, β 90.0, γ 88.4
Sn 0.134 0.491 0.152
Sn 0.623 0.597 0.098
Sn 0.996 0.128 0.839
Sn 0.488 0.106 0.881
Sn 0.280 0.237 0.389
Sn 0.777 0.705 0.549
Sn 0.058 0.509 0.443
Sn 0.328 0.726 0.559
Sn 0.820 0.279 0.347
Sn 0.554 0.445 0.676
Sn 0.956 0.078 0.160
Sn 0.446 0.198 0.171
Sn 0.281 0.726 0.890
Sn 0.762 0.654 0.835
Sn 0.542 0.478 0.436
Sn 0.561 0.948 0.664
Sn 0.577 0.985 0.420
Sn 0.028 0.968 0.427
Sn 0.814 0.226 0.580
Sn 0.280 0.210 0.609
Pb 0.302 0.764 0.317
Pb 0.032 0.904 0.665
Pb 0.788 0.737 0.296
Pb 0.067 0.484 0.690
C 0.287 0.356 0.950
C 0.353 0.896 0.068
C 0.899 0.829 0.988
C 0.840 0.331 0.987
O 0.295 0.759 0.056
O 0.418 0.267 0.000
O 0.511 0.943 0.030
O 0.840 0.922 0.906
O 0.261 0.979 0.124
O 0.203 0.468 0.985
O 0.234 0.995 0.888
O 0.425 0.447 0.162
O 0.923 0.192 0.996
O 0.927 0.683 0.976
O 0.819 0.404 0.897
O 0.251 0.325 0.861
O 0.786 0.377 0.070
O 0.927 0.869 0.073
O 0.549 0.634 0.942
O 0.156 0.248 0.162
Sn has 0 to 4 O at 2.04–3.42 Å; Pb has 0 to 3 C/O at 2.76–3.45 Å; C–O contacts of 1.24–1.32 Å.

VASP's OSZICAR for S142 at 5 GPa, and the stress from its OUTCAR, to which the script adds a correction for the finite basis (the Pulay stress):
       N       E                     dE             d eps       ncg     rms          rms(c)
DAV:   1    -0.873920447883E+03   -0.87392E+03   -0.96948E+00 30210   0.262E+01    0.267E+00
DAV:   2    -0.874086572088E+03   -0.16612E+00   -0.14777E+00 34695   0.126E+01    0.190E+00
DAV:   3    -0.874157743934E+03   -0.71172E-01   -0.36652E-01 35340   0.533E+00    0.987E-01
DAV:   4    -0.874177506286E+03   -0.19762E-01   -0.93596E-02 34980   0.275E+00    0.424E-01
DAV:   5    -0.874178071165E+03   -0.56488E-03   -0.22552E-02 34470   0.161E+00    0.178E-01
DAV:   6    -0.874177676975E+03    0.39419E-03   -0.51683E-03 32970   0.894E-01    0.851E-02
DAV:   7    -0.874177478789E+03    0.19819E-03   -0.14098E-03 34185   0.382E-01    0.514E-02
DAV:   8    -0.874176943455E+03    0.53533E-03   -0.46776E-04 30960   0.163E-01    0.234E-02
DAV:   9    -0.874177009238E+03   -0.65783E-04   -0.13741E-04 24735   0.103E-01    0.136E-02
DAV:  10    -0.874176897791E+03    0.11145E-03   -0.23398E-05 15810   0.768E-02    0.104E-02
DAV:  11    -0.874177019591E+03   -0.12180E-03   -0.10674E-05 15810   0.606E-02    0.414E-03
DAV:  12    -0.874176966589E+03    0.53003E-04   -0.47384E-06 13965   0.362E-02    0.257E-03
DAV:  13    -0.874176955127E+03    0.11462E-04   -0.42176E-06 13305   0.423E-02
   1 F= -.87417696E+03 E0= -.87416446E+03  d E =-.249948E-01
  in kB      47.70121    47.25180    47.26493    -0.11127    -0.05765     0.00995
  external pressure =       47.41 kB  Pullay stress =        0.00 kB

Sn at 5 GPa, as DFT relaxed it:
I41/amd (origin choice 1); a 5.672, b 5.672, c 3.151, α 90.0, β 90.0, γ 90.0
Sn 4a 0.000 0.000 0.000
Sn has 6 neighbours at 2.94–3.15 Å.

VASP's OSZICAR for Sn at 5 GPa, and the stress from its OUTCAR, to which the script adds a correction for the finite basis (the Pulay stress):
       N       E                     dE             d eps       ncg     rms          rms(c)
DAV:   1    -0.484085544539E+02   -0.48409E+02   -0.85121E-01 19584   0.183E+01    0.947E-01
DAV:   2    -0.484139772484E+02   -0.54228E-02   -0.26318E-02 19968   0.483E+00    0.737E-01
DAV:   3    -0.484188936794E+02   -0.49164E-02   -0.12954E-02 17208   0.317E+00    0.139E-01
DAV:   4    -0.484189481487E+02   -0.54469E-04   -0.92846E-04 17984   0.143E+00    0.537E-02
DAV:   5    -0.484188878103E+02    0.60338E-04   -0.32279E-04 17616   0.169E-01    0.250E-02
DAV:   6    -0.484188875292E+02    0.28104E-06   -0.33990E-05 13464   0.607E-02    0.586E-03
DAV:   7    -0.484188659710E+02    0.21558E-04   -0.42181E-06 13200   0.544E-02    0.152E-03
DAV:   8    -0.484188752751E+02   -0.93042E-05   -0.42590E-07  7888   0.267E-02    0.172E-03
DAV:   9    -0.484188737191E+02    0.15560E-05   -0.20190E-07  7480   0.162E-02    0.244E-04
DAV:  10    -0.484188739772E+02   -0.25811E-06   -0.16316E-07  7400   0.160E-02
   1 F= -.48418874E+02 E0= -.48416905E+02  d E =-.393771E-02
  in kB      52.97565    52.97565    34.65428     0.00000    -0.00000    -0.00000
  external pressure =       46.87 kB  Pullay stress =        0.00 kB

Pb at 5 GPa, as DFT relaxed it:
Fm-3m; a 4.829, b 4.829, c 4.829, α 90.0, β 90.0, γ 90.0
Pb 4b 0.500 0.000 0.000
Pb has 12 neighbours at 3.41 Å.

VASP's OSZICAR for Pb at 5 GPa, and the stress from its OUTCAR, to which the script adds a correction for the finite basis (the Pulay stress):
       N       E                     dE             d eps       ncg     rms          rms(c)
DAV:   1    -0.555311189862E+02   -0.55531E+02   -0.19013E-01  5264   0.638E+00    0.328E-01
DAV:   2    -0.555265827622E+02    0.45362E-02   -0.95766E-03  5456   0.143E+00    0.117E-01
DAV:   3    -0.555263633234E+02    0.21944E-03   -0.19034E-03  5728   0.612E-01    0.383E-02
DAV:   4    -0.555264447533E+02   -0.81430E-04   -0.16364E-04  5536   0.704E-02    0.497E-03
DAV:   5    -0.555264471114E+02   -0.23581E-05   -0.21272E-06  5584   0.121E-02    0.311E-03
DAV:   6    -0.555264507235E+02   -0.36120E-05   -0.82707E-07  5440   0.377E-03    0.816E-04
DAV:   7    -0.555264512820E+02   -0.55858E-06   -0.33880E-08  4304   0.227E-03    0.136E-04
DAV:   8    -0.555264511514E+02    0.13064E-06   -0.68921E-09  2912   0.533E-04
   1 F= -.55526451E+02 E0= -.55523493E+02  d E =-.591537E-02
  in kB      46.89528    46.89528    46.89528     0.00000    -0.00000     0.00000
  external pressure =       46.90 kB  Pullay stress =        0.00 kB

SnO2 at 5 GPa, as DFT relaxed it:
P42/mnm; a 4.704, b 4.704, c 3.187, α 90.0, β 90.0, γ 90.0
Sn 2a 0.500 0.500 0.500
O 4f 0.195 0.805 0.500
Sn has 6 O at 2.03–2.05 Å.

VASP's OSZICAR for SnO2 at 5 GPa, and the stress from its OUTCAR, to which the script adds a correction for the finite basis (the Pulay stress):
       N       E                     dE             d eps       ncg     rms          rms(c)
DAV:   1    -0.833150432880E+02   -0.83315E+02   -0.18291E+00  4016   0.264E+01    0.233E+00
DAV:   2    -0.833135452111E+02    0.14981E-02   -0.91301E-02  3632   0.935E+00    0.179E+00
DAV:   3    -0.833152912973E+02   -0.17461E-02   -0.10523E-02  3760   0.120E+00    0.605E-01
DAV:   4    -0.833155345359E+02   -0.24324E-03   -0.63926E-04  3808   0.806E-01    0.605E-02
DAV:   5    -0.833155628747E+02   -0.28339E-04   -0.11869E-04  3904   0.157E-01    0.180E-02
DAV:   6    -0.833155599878E+02    0.28869E-05   -0.34362E-06  3152   0.981E-02    0.557E-03
DAV:   7    -0.833155598604E+02    0.12738E-06   -0.97392E-07  2240   0.153E-02
   1 F= -.83315560E+02 E0= -.83315560E+02  d E =-.227180E-31
  in kB      47.33889    47.33889    47.30871     0.00000     0.00000     0.00000
  external pressure =       47.33 kB  Pullay stress =        0.00 kB

C at 5 GPa, as DFT relaxed it:
P63/mmc; a 2.445, b 2.445, c 6.180, α 90.0, β 90.0, γ 120.0
C 2b 0.000 0.000 0.250
C 2c 0.333 0.667 0.250
C–C contacts of 1.41 Å.

VASP's OSZICAR for C at 5 GPa, and the stress from its OUTCAR, to which the script adds a correction for the finite basis (the Pulay stress):
       N       E                     dE             d eps       ncg     rms          rms(c)
DAV:   1    -0.394670554521E+02   -0.39467E+02   -0.58592E-01  6936   0.962E+00    0.563E-01
DAV:   2    -0.394641352617E+02    0.29202E-02   -0.76677E-03  7552   0.727E-01    0.327E-01
DAV:   3    -0.394634411690E+02    0.69409E-03   -0.16924E-03  8240   0.348E-01    0.405E-02
DAV:   4    -0.394634488407E+02   -0.76717E-05   -0.73119E-05  8032   0.599E-02    0.142E-02
DAV:   5    -0.394634492619E+02   -0.42117E-06   -0.22393E-06  7896   0.141E-02
   1 F= -.39463449E+02 E0= -.39463430E+02  d E =-.387850E-04
  in kB      48.65290    48.65290    45.91973    -0.00000     0.00000     0.00000
  external pressure =       47.74 kB  Pullay stress =        0.00 kB
